# A search for the full decomposition for F1-1: KRbAgSn3F9

Its self-consistent runs, the preliminary ones and those for corrections included. Energies and band edges depend on the cutoff and k-points, and different programs and functionals share no zero
| Program | Functional | Cutoff (eV) | Cell | Å³/atom | k-points | Energy (eV) | Pressure (GPa) | Largest force (eV/Å) |
| --- | --- | --- | --- | --- | --- | --- | --- | --- |
| VASP | r2scan+rvv10 (spin) | 500 | Sn8F16 | 18.086 | 6 | −297.78426 |  | 0.1090 |
| VASP | r2scan+rvv10 | 600 | Sn8F16 | 16.644 | 6 | −297.94433 | 0.050 | 0.0166 |
| VASP | r2scan+rvv10 | 600 | Sn8F16 | 16.644 | 20 | −297.94748 | 0.074 | 0.0172 |
| VASP | r2scan+rvv10 (spin) | 500 | K6Sn12F30 | 18.760 | 6 | −551.45131 |  | 0.1318 |
| VASP | r2scan+rvv10 | 600 | K6Sn12F30 | 17.884 | 3 | −551.68063 | −0.007 | 0.0379 |
| VASP | r2scan+rvv10 | 600 | K6Sn12F30 | 17.884 | 14 | −551.68095 | 0.012 | 0.0380 |
| VASP | r2scan+rvv10 (spin) | 500 | Rb2Sn1F6 | 16.778 | 10 | −100.25973 |  | 0.0145 |
| VASP | r2scan+rvv10 | 600 | Rb2Sn1F6 | 16.288 | 10 | −100.26470 | 0.036 | 0.0034 |
| VASP | r2scan+rvv10 | 600 | Rb2Sn1F6 | 16.288 | 26 | −100.26625 | 0.010 | 0.0045 |
| VASP | r2scan+rvv10 (spin) | 500 | K1Ag1Sn3 | 28.646 | 8 | −100.83519 |  | 0.0312 |
| VASP | r2scan+rvv10 | 600 | K1Ag1Sn3 | 28.106 | 12 | −100.77548 | 0.007 | 0.0105 |
| VASP | r2scan+rvv10 | 600 | K1Ag1Sn3 | 28.106 | 48 | −100.71617 | 0.119 | 0.0258 |
| VASP | r2scan+rvv10 (spin) | 500 | K6Sn8Ag2 | 36.400 | 5 | −285.71853 |  | 0.1663 |
| VASP | r2scan+rvv10 | 600 | K6Sn8Ag2 | 35.688 | 5 | −285.81989 | −0.029 | 0.0142 |
| VASP | r2scan+rvv10 | 600 | K6Sn8Ag2 | 35.688 | 22 | −285.87018 | −0.058 | 0.0591 |
| VASP | r2scan+rvv10 | 600 | K6Sn8Ag2 | 35.688 | 12 | −285.86073 | −0.046 | 0.0445 |
| VASP | r2scan+rvv10 (spin) | 500 | Rb6Sn8Ag2 | 39.654 | 5 | −332.14468 |  | 0.1808 |
| VASP | r2scan+rvv10 | 600 | Rb6Sn8Ag2 | 38.921 | 5 | −332.23772 | −0.012 | 0.0120 |
| VASP | r2scan+rvv10 | 600 | Rb6Sn8Ag2 | 38.921 | 14 | −332.24436 | −0.009 | 0.0361 |
| VASP | r2scan+rvv10 | 600 | Rb6Sn8Ag2 | 38.921 | 12 | −332.25813 | −0.016 | 0.0179 |
| VASP | r2scan+rvv10 (spin) | 500 | Rb8Sn46 | 35.387 | 2 | −1253.35056 |  | 0.0497 |
| VASP | r2scan+rvv10 | 600 | Rb8Sn46 | 35.775 | 2 | −1253.52331 | −0.016 | 0.0031 |
| VASP | r2scan+rvv10 | 600 | Rb8Sn46 | 35.775 | 6 | −1253.73603 | 0.109 | 0.0491 |
